# Thermal conductivity of the lattice: Na9CaCu9Hg6Pd2Br36, polymorph F2

The nominal charges in Na9CaCu9Hg6Pd2Br36 are Na +1, Ca +2, Cu +1, Hg +2, Pd +2 and Br -1.

Thermal conductivity of the lattice of polymorph F2, from three-phonon and isotope scattering in the learned potential (phono3py, relaxation times, with the terms between branches)
Polymorph F2's values are those of ordering F2-1 (P1, 63 atoms) alone. It stands for 100% of the weight at 300 K, which is its own and that of any other orderings that weren't calculated and are assigned to it. It is periodic, so disorder among the sites isn't included.
| T (K) | Mean over directions (W/(m K)) | Share from coherence between branches |
| --- | --- | --- |
| 100 | 0.272 | 49% |
| 200 | 0.239 | 73% |
| 300 | 0.234 | 81% |
| 600 | 0.237 | 91% |
| 900 | 0.243 | 94% |

At 300 K, in W/(m K)
| Mean | Error bar | Along a | Along b | Along c | Mean with 30 nm grains |
| --- | --- | --- | --- | --- | --- |
| 0.23 | ±0.03 | 0.246 | 0.230 | 0.230 | 0.225 |

Sources of the error bar of F2, added in quadrature
| Source | Arithmetic | Change (W/(m K)) |
| --- | --- | --- |
| Mesh, carried on to an endless one | (0.234 − 0.225)/(∛(64/27) − 1) | 0.027 |
| Range of the constants | 0.224 − 0.225 | −0.001 |

Diffusivity κ/C and effusivity √(κC) of F2, from the mean conductivity and the harmonic heat capacity
| T (K) | κ (W/(m K)) | C (MJ/(m³ K)) | Diffusivity (mm²/s) | Effusivity (W √s/(m² K)) |
| --- | --- | --- | --- | --- |
| 100 | 0.272 | 1.20 | 0.227 | 570 |
| 300 | 0.234 | 1.47 | 0.159 | 590 |
| 600 | 0.237 | 1.50 | 0.158 | 600 |

The modes of F2 at 300 K, with medians weighted by the heat carried as particles
| Median frequency (THz) | Speed (km/s) | Lifetime (ps) | Mean free path (nm) |
| --- | --- | --- | --- |
| 0.4 | 1.00 | 6.9 | 7.7 |

Anharmonicity of F2
| T (K) | Width ÷ frequency, capped at 100%, mean by heat capacity | Heat capacity in overdamped modes | Anharmonic share of the rms force |
| --- | --- | --- | --- |
| 100 | 3.4% | 0.0% | 27% |
| 300 | 10.4% | 0.0% | 50% |
| 600 | 20.8% | 0.0% | 61% |

Limits and warnings
The bar is the mean's alone, and covers the mesh and the range of the third-order constants, but those constants weren't tested against DFT for F2. It doesn't cover the harmonic supercell's size, four-phonon scattering, the shift of frequencies with temperature or defects, which may matter more.
In F2 the modes' widths at 300 K average 10% of their frequencies, counting none as over 100%, and modes wider than their frequency hold 0.0% of the heat capacity. The theory takes the widths to be small, so the value is far rougher than its bar.
For these phonons DFT's structure of F2 was relaxed afresh in the learned potential, which changed it by 0.6% in volume and up to 0.98 Å in an atom's place. The phonons are those of the result, which can differ from the search's structure too.
In F2 50% of the rms force at 300 K isn't harmonic, so its values at that temperature and above are rough.
No separate long-range electric term is added to the phonons, so the splitting of longitudinal from transverse optical modes is missing at Γ and rough near it.
The values are for a perfect crystal, and assume that the phase survives at each temperature.

Wall time and hardware
The test of anharmonicity, the third-order constants and phono3py's three runs, in the learned potential, for F2 (63 atoms in the cell): 2,326 s on one H100 and 20 CPU cores, both shared with up to five other calculations.


